# Powder patterns and thermal motion: Mg5Sn4O2F14, polymorph S58

DFT here is VASP in r²SCAN+rVV10.

The nominal charges in Mg5Sn4O2F14 are Mg +2, Sn +2, O -2 and F -1.

Conventional cell of polymorph S58 at 300 K, from DFT's static cell and the learned potential's expansion by zero-point and thermal motion together
Polymorph S58's values are those of ordering S58 (P1, 25 atoms) alone. It stands for 100% of the weight at 300 K, which is its own and that of any other orderings that weren't calculated and are assigned to it. It is periodic, so disorder among the sites isn't included.
| Space group | a (Å) | b | c | α (°) | β | γ |
| --- | --- | --- | --- | --- | --- | --- |
| P1 | 5.028 | 5.450 | 12.639 | 88.7 | 89.3 | 89.0 |

Its highest X-ray peaks from 2θ = 3.1° to 70°, simulated for a wavelength of 1.5406 Å and lines 0.12° wide, each given by the reflection that adds the most at its top, and how far the learned potential's own cell would shift that
| h k l | d (Å) | 2θ (°) | Peak's height (highest = 100) | Shift in 2θ (°) |
| --- | --- | --- | --- | --- |
| 0 0 1 | 12.635 | 6.99 | 60 | −0.01 |
| 0 0 2 | 6.317 | 14.01 | 25 | −0.02 |
| 1 1 2 | 3.244 | 27.47 | 59 | −0.14 |
| −1 1 2 | 3.177 | 28.07 | 100 | −0.08 |
| 1 −1 2 | 3.162 | 28.20 | 75 | −0.14 |
| 0 2 0 | 2.724 | 32.85 | 34 | −0.07 |

Mean square displacements in S58 at 300 K, in the learned potential (Å²)
| O | F | Mg | Sn |
| --- | --- | --- | --- |
| 0.0107 | 0.0147 | 0.0091 | 0.0106 |

Limits and warnings
Texture, absorption, anomalous scattering and diffuse scattering are left out.
Each ordering is periodic, so lines that come only from its order would be weaker, broader or absent in a disordered sample.
With the force constants interpolated between the supercell's own wave vectors, S58 has imaginary modes down to 0.41i THz, which are left out of any sum that meets them. At q = (−1/21, −1/21, −1/7) in the conventional cell's reciprocal axes, interpolation gives 0.41i THz, and a supercell that holds that wave vector gives 0.36 THz. So that mode is an artefact of the interpolation. False softness tends to overstate the atoms' thermal motion, and makes other values that hang on the lowest modes less sure.
For Mg in S58 40% of the rms force isn't harmonic at 600 K, so that element's motion is rough from there.
No separate long-range electric term is added to the phonons, so the splitting of longitudinal from transverse optical modes is missing at Γ and rough near it.
